# More states and competing phases in DFT: CaNi5Sn3

DFT here is VASP in r²SCAN+rVV10.

CaNiSn, as DFT relaxed it:
Pnma; a 7.295, b 4.502, c 7.500, α 90.0, β 90.0, γ 90.0
Ca 4c 0.517 0.250 0.811
Ni 4c 0.810 0.250 0.094
Sn 4c 0.677 0.250 0.416
Ca has 16 neighbours at 3.01–3.76 Å; Ni has 10 neighbours at 2.61–3.40 Å; Sn has 10 neighbours at 2.61–3.26 Å.

The relaxation of CaNiSn on the coarser k-mesh, printed by the script:
step   energy/eV  volume/Å³  force/(eV/Å)  pressure/GPa  cycles
   1  -199.55256    251.185        0.0956         -1.49      16
   2  -199.57458    246.194        0.0984         0.024      19
   3  -199.59138    246.148        0.0441         0.225      16
   4  -199.59663    246.376        0.0114         0.013      17
   5  -199.59595    246.134        0.0176        -0.209      19
   6  -199.59614    245.452        0.0236          0.17      21
   7  -199.59515    245.115        0.0395         0.104      18
   8  -199.58439    244.717        0.0487         0.363      21
   9  -199.59446    245.354         0.016         0.323      18
  10  -199.59601     245.86        0.0377          1.61      18
  11  -199.48896    254.397        0.1727        -2.105      19
  12  -199.59203    248.221        0.0263        -0.548      29
  13   -199.5956    247.348        0.0103         -0.35      15
  14  -199.59558    245.932        0.0284         0.205      19
  15   -199.5968    246.433        0.0081        -0.096      17
  16   -199.5966    246.312        0.0034         0.002      20

VASP's OSZICAR for CaNiSn, on the final 8×5×5 k-mesh:
       N       E                     dE             d eps       ncg     rms          rms(c)
DAV:   1    -0.199599897821E+03   -0.19960E+03   -0.34354E+00 16584   0.263E+01    0.266E+00
DAV:   2    -0.199742282465E+03   -0.14238E+00   -0.11871E+00 17056   0.297E+01    0.393E+00
DAV:   3    -0.199616025748E+03    0.12626E+00   -0.47754E-01 16864   0.196E+01    0.874E-01
DAV:   4    -0.199629620666E+03   -0.13595E-01   -0.84722E-02 18360   0.338E+00    0.554E-01
DAV:   5    -0.199633862143E+03   -0.42415E-02   -0.22029E-02 18168   0.225E+00    0.208E-01
DAV:   6    -0.199633935466E+03   -0.73323E-04   -0.41657E-03 17856   0.115E+00    0.328E-02
DAV:   7    -0.199633978626E+03   -0.43160E-04   -0.94356E-04 17608   0.290E-01    0.267E-02
DAV:   8    -0.199633930852E+03    0.47774E-04   -0.32063E-04 14624   0.142E-01    0.245E-02
DAV:   9    -0.199633960075E+03   -0.29223E-04   -0.79924E-05 11648   0.102E-01    0.110E-02
DAV:  10    -0.199633970211E+03   -0.10136E-04   -0.20998E-05  8816   0.723E-02    0.296E-03
DAV:  11    -0.199633972834E+03   -0.26229E-05   -0.81413E-06  8248   0.473E-02
   1 F= -.19963397E+03 E0= -.19961803E+03  d E =-.318909E-01

Ca3Ni6Sn5, as DFT relaxed it:
Immm; a 4.286, b 9.828, c 12.234, α 90.0, β 90.0, γ 90.0
Ca 2c 0.500 0.500 0.000
Ca 4i 0.500 0.500 0.308
Ni 4g 0.000 0.180 0.000
Ni 8l 0.500 0.780 0.109
Sn 8l 0.000 0.333 0.828
Sn 2b 0.500 0.000 0.000
Ca has 15 or 16 neighbours at 2.94–4.29 Å; Ni has 10 neighbours at 2.53–3.21 Å; Sn has 9 or 12 neighbours at 2.53–3.42 Å.

The relaxation of Ca3Ni6Sn5 on the coarser k-mesh, printed by the script:
step   energy/eV  volume/Å³  force/(eV/Å)  pressure/GPa  cycles
   1   -236.7152    261.267        0.0894        -1.354      27
   2  -236.74099    257.657        0.0214         0.016      20
   3  -236.74152    257.763        0.0302         1.768      16
   4  -236.55331    260.876        0.5072         0.193      20
   5  -236.74083    257.924        0.0285        -0.075      35
   6  -236.74126    257.844        0.0112        -0.849      16
   7  -236.72785    256.921        0.1507         0.229      18
   8  -236.74105    257.657        0.0196         0.052      16

VASP's OSZICAR for Ca3Ni6Sn5, on the final 9×5×5 k-mesh:
       N       E                     dE             d eps       ncg     rms          rms(c)
DAV:   1    -0.243351416989E+03   -0.24335E+03   -0.11097E+01 29992   0.173E+02    0.373E+01
DAV:   2    -0.313639860877E+03   -0.70288E+02   -0.25322E+02 25128   0.657E+02    0.678E+01
DAV:   3    -0.263593525795E+03    0.50046E+02   -0.16667E+02 27648   0.339E+02    0.363E+01
DAV:   4    -0.245446534348E+03    0.18147E+02   -0.28531E+01 30344   0.168E+02    0.229E+01
DAV:   5    -0.238292175715E+03    0.71544E+01   -0.12644E+01 33136   0.881E+01    0.124E+01
DAV:   6    -0.236996699855E+03    0.12955E+01   -0.33093E+00 33520   0.509E+01    0.599E+00
DAV:   7    -0.237011697724E+03   -0.14998E-01   -0.89132E-01 29456   0.186E+01    0.528E+00
DAV:   8    -0.236899240254E+03    0.11246E+00   -0.31149E-01 33664   0.825E+00    0.381E+00
DAV:   9    -0.236764519854E+03    0.13472E+00   -0.17189E-01 33736   0.147E+01    0.119E+00
DAV:  10    -0.236765279491E+03   -0.75964E-03   -0.14222E-01 32648   0.775E+00    0.580E-01
DAV:  11    -0.236767483990E+03   -0.22045E-02   -0.35300E-02 29424   0.671E+00    0.453E-01
DAV:  12    -0.236769991845E+03   -0.25079E-02   -0.16252E-02 30224   0.635E+00    0.607E-01
DAV:  13    -0.236767205158E+03    0.27867E-02   -0.74322E-03 32888   0.336E+00    0.184E-01
DAV:  14    -0.236767478559E+03   -0.27340E-03   -0.25187E-03 32440   0.100E+00    0.182E-01
DAV:  15    -0.236767532849E+03   -0.54290E-04   -0.53528E-04 24624   0.410E-01    0.184E-01
DAV:  16    -0.236767485072E+03    0.47777E-04   -0.20341E-04 23592   0.412E-01    0.154E-01
DAV:  17    -0.236767566726E+03   -0.81654E-04   -0.12392E-04 23248   0.181E-01    0.115E-01
DAV:  18    -0.236767916405E+03   -0.34968E-03   -0.38748E-04 26344   0.300E-01    0.140E-01
DAV:  19    -0.236767621013E+03    0.29539E-03   -0.22033E-04 23808   0.702E-01    0.751E-02
DAV:  20    -0.236767627956E+03   -0.69426E-05   -0.73311E-05 21736   0.191E-01    0.758E-02
DAV:  21    -0.236767627222E+03    0.73305E-06   -0.21740E-05 18200   0.106E-01
   1 F= -.23676763E+03 E0= -.23674597E+03  d E =-.433105E-01

Ca3Ni2Sn3, as DFT relaxed it:
Cmcm; a 4.474, b 10.941, c 14.987, α 90.0, β 90.0, γ 90.0
Ca 8f 0.500 0.424 0.889
Ca 4c 0.500 0.136 0.750
Ni 8f 0.500 0.288 0.400
Sn 8f 0.500 0.138 0.962
Sn 4c 0.000 0.335 0.750
Ca has 15 or 16 neighbours at 3.13–4.17 Å; Ni has 9 neighbours at 2.56–3.28 Å; Sn has 9 or 10 neighbours at 2.56–3.41 Å.

The relaxation of Ca3Ni2Sn3 on the coarser k-mesh, printed by the script:
step   energy/eV  volume/Å³  force/(eV/Å)  pressure/GPa  cycles
   1  -274.56252    374.213        0.1052        -1.145      13
   2  -274.58697    366.775        0.1161         0.104      24
   3  -274.59728    367.252        0.0408        -0.027      16
   4  -274.59964     367.16        0.0068         0.058      15
   5  -274.59974    367.356        0.0063         0.298      21
   6  -274.51045    373.058        0.2134        -1.203      18
   7  -274.59947    367.653        0.0448        -2.019      17
   8  -274.59968    367.398         0.007        -0.023      16
   9  -274.61088    367.398        0.0875        -0.059      13
  10  -274.58722    360.097        0.0733         1.226      22
  11  -274.61657    366.808        0.0156         0.054      19

VASP's OSZICAR for Ca3Ni2Sn3, on the final 8×6×3 k-mesh:
       N       E                     dE             d eps       ncg     rms          rms(c)
DAV:   1    -0.277160264054E+03   -0.27716E+03   -0.13140E+01 21740   0.631E+01    0.151E+01
DAV:   2    -0.291766055786E+03   -0.14606E+02   -0.74215E+01 22560   0.214E+02    0.541E+01
DAV:   3    -0.273614855474E+03    0.18151E+02   -0.38064E+01 21590   0.143E+02    0.284E+00
DAV:   4    -0.274716418507E+03   -0.11016E+01   -0.92620E+00 24080   0.253E+01    0.358E+00
DAV:   5    -0.274683503176E+03    0.32915E-01   -0.67106E-01 24490   0.761E+00    0.204E+00
DAV:   6    -0.274638476691E+03    0.45026E-01   -0.16078E-01 24380   0.821E+00    0.649E-01
DAV:   7    -0.274645965803E+03   -0.74891E-02   -0.63094E-02 24460   0.252E+00    0.100E+00
DAV:   8    -0.274644204367E+03    0.17614E-02   -0.11335E-02 23490   0.177E+00    0.703E-01
DAV:   9    -0.274643782066E+03    0.42230E-03   -0.33418E-03 23920   0.572E-01    0.553E-01
DAV:  10    -0.274642485783E+03    0.12963E-02   -0.86679E-03 22580   0.200E+00    0.693E-02
DAV:  11    -0.274642910965E+03   -0.42518E-03   -0.16245E-03 20630   0.413E-01    0.151E-01
DAV:  12    -0.274642691405E+03    0.21956E-03   -0.25199E-04 18170   0.331E-01    0.842E-02
DAV:  13    -0.274642492151E+03    0.19925E-03   -0.31566E-04 17360   0.388E-01    0.285E-02
DAV:  14    -0.274642509982E+03   -0.17831E-04   -0.29409E-05 13040   0.893E-02    0.229E-02
DAV:  15    -0.274642522189E+03   -0.12207E-04   -0.48626E-06  9530   0.531E-02    0.149E-02
DAV:  16    -0.274642535400E+03   -0.13211E-04   -0.38125E-06  9420   0.676E-02    0.534E-03
DAV:  17    -0.274642534242E+03    0.11578E-05   -0.40866E-06  9390   0.330E-02
   1 F= -.27464253E+03 E0= -.27461656E+03  d E =-.519555E-01

Ca3NiSn3, as DFT relaxed it:
C2/m; a 11.170, b 4.587, c 15.014, α 90.0, β 110.0, γ 90.0
Ca 4i 0.473 0.000 0.613
Ca 4i 0.245 0.500 0.237
Ca 4i 0.595 0.000 0.917
Ni 4i 0.245 0.000 0.398
Sn 4i 0.653 0.500 0.541
Sn 4i 0.881 0.000 0.921
Sn 4i 0.542 0.500 0.246
Ca has 13 to 15 neighbours at 3.14–4.19 Å; Ni has 10 neighbours at 2.58–3.35 Å; Sn has 9 or 10 neighbours at 2.58–3.46 Å.

The relaxation of Ca3NiSn3 on the coarser k-mesh, printed by the script:
step   energy/eV  volume/Å³  force/(eV/Å)  pressure/GPa  cycles
   1  -249.91852    371.581        0.1184        -1.283      33
   2  -249.96094    364.198        0.1105        -0.367      20
   3  -249.97131    361.031        0.0223        -0.001      16
   4  -249.97101    361.231         0.033         0.122      14
   5  -249.97176    361.459        0.0153         0.033      16
   6  -249.97196    361.665        0.0054        -0.012      17
   7   -250.0027    361.665        0.0885         0.456      32
   8  -249.97766    368.947        0.0939            -1      21
   9   -250.0041    362.652        0.0204        -0.169      25
  10  -249.96611    362.652        0.0859        -0.173      17
  11  -249.94805    355.447        0.0898         0.948      24
  12  -249.97108    361.585        0.0126         0.051      16
  13  -249.97147    361.809         0.004         0.006      16
  14  -250.00249    361.809        0.0943        -0.031      17
  15  -249.98079    354.621        0.0868         1.133      28
  16  -250.00479    361.255        0.0222          0.06      18
  17   -250.0051    361.408        0.0048         0.007      16

VASP's OSZICAR for Ca3NiSn3, on the final 8×6×3 k-mesh:
       N       E                     dE             d eps       ncg     rms          rms(c)
DAV:   1    -0.250507051328E+03   -0.25051E+03   -0.57020E+00 33570   0.347E+01    0.369E+00
DAV:   2    -0.250181550339E+03    0.32550E+00   -0.31650E+00 34605   0.507E+01    0.471E+00
DAV:   3    -0.250353899385E+03   -0.17235E+00   -0.28632E+00 33765   0.426E+01    0.609E+00
DAV:   4    -0.249998790148E+03    0.35511E+00   -0.76694E-01 32505   0.247E+01    0.116E+00
DAV:   5    -0.250013954480E+03   -0.15164E-01   -0.19474E-01 35085   0.512E+00    0.769E-01
DAV:   6    -0.250018928755E+03   -0.49743E-02   -0.33399E-02 33510   0.424E+00    0.657E-01
DAV:   7    -0.250018440334E+03    0.48842E-03   -0.21226E-02 35325   0.309E+00    0.145E-01
DAV:   8    -0.250018442878E+03   -0.25436E-05   -0.36388E-03 35100   0.111E+00    0.101E-01
DAV:   9    -0.250018374319E+03    0.68558E-04   -0.70462E-04 31485   0.326E-01    0.617E-02
DAV:  10    -0.250018279839E+03    0.94481E-04   -0.25520E-04 28245   0.232E-01    0.257E-02
DAV:  11    -0.250018291373E+03   -0.11534E-04   -0.32396E-05 20910   0.982E-02    0.221E-02
DAV:  12    -0.250018284233E+03    0.71400E-05   -0.68975E-06 16890   0.745E-02    0.162E-02
DAV:  13    -0.250018289697E+03   -0.54642E-05   -0.58661E-06 16065   0.483E-02    0.749E-03
DAV:  14    -0.250018291210E+03   -0.15127E-05   -0.35926E-06 15570   0.435E-02
   1 F= -.25001829E+03 E0= -.25000510E+03  d E =-.263793E-01

Ni19Sn12, as DFT relaxed it:
C2; a 12.280, b 7.081, c 10.288, α 90.0, β 90.3, γ 90.0
Ni 2b 0.000 0.337 0.500
Ni 4c 0.000 0.998 0.251
Ni 4c 0.666 0.998 0.252
Ni 4c 0.669 0.329 0.000
Ni 4c 0.832 0.158 0.125
Ni 4c 0.835 0.164 0.375
Ni 4c 0.837 0.168 0.625
Ni 4c 0.834 0.163 0.875
Ni 4c 0.501 0.172 0.126
Ni 4c 0.502 0.165 0.375
Sn 2a 0.000 0.023 0.000
Sn 2b 0.000 0.981 0.500
Sn 4c 0.984 0.348 0.247
Sn 4c 0.650 0.982 0.998
Sn 4c 0.678 0.009 0.504
Sn 4c 0.682 0.346 0.255
Sn 4c 0.667 0.301 0.744
Ni has 11 or 12 neighbours at 2.47–2.90 Å; Sn has 8 to 10 neighbours at 2.47–2.90 Å.

The relaxation of Ni19Sn12 on the coarser k-mesh, printed by the script:
step   energy/eV  volume/Å³  force/(eV/Å)  pressure/GPa  cycles
   1  -533.49321     452.61        0.0741        -1.724      37
   2  -533.52699    447.307        0.0176         0.055      17

VASP's OSZICAR for Ni19Sn12, on the final 6×6×4 k-mesh:
       N       E                     dE             d eps       ncg     rms          rms(c)
DAV:   1     0.233289451477E+05    0.23329E+05   -0.93349E+04 61260   0.116E+04
DAV:   2     0.118817291717E+05   -0.11447E+05   -0.10206E+05 72904   0.350E+03
DAV:   3     0.403630613338E+04   -0.78454E+04   -0.74669E+04 77496   0.173E+03
DAV:   4     0.829254678269E+03   -0.32071E+04   -0.30791E+04 92308   0.163E+03
DAV:   5    -0.290889678421E+03   -0.11201E+04   -0.10524E+04102352   0.121E+03
DAV:   6    -0.574264760230E+03   -0.28338E+03   -0.25348E+03 97300   0.716E+02    0.937E+01
DAV:   7    -0.488699631044E+03    0.85565E+02   -0.13317E+03108936   0.522E+02    0.327E+01
DAV:   8    -0.520754393117E+03   -0.32055E+02   -0.37505E+02 95352   0.348E+02    0.208E+01
DAV:   9    -0.530380114907E+03   -0.96257E+01   -0.10627E+02109488   0.186E+02    0.165E+01
DAV:  10    -0.532239370916E+03   -0.18593E+01   -0.24249E+01 95496   0.102E+02    0.112E+01
DAV:  11    -0.533252755005E+03   -0.10134E+01   -0.86953E+00109328   0.560E+01    0.613E+00
DAV:  12    -0.533434760742E+03   -0.18201E+00   -0.28094E+00 95104   0.450E+01    0.369E+00
DAV:  13    -0.533478816089E+03   -0.44055E-01   -0.10100E+00109112   0.245E+01    0.293E+00
DAV:  14    -0.533488608727E+03   -0.97926E-02   -0.34644E-01107592   0.125E+01    0.221E+00
DAV:  15    -0.533496117439E+03   -0.75087E-02   -0.11714E-01107136   0.557E+00    0.187E+00
DAV:  16    -0.533494258370E+03    0.18591E-02   -0.37624E-02109352   0.375E+00    0.142E+00
DAV:  17    -0.533488326492E+03    0.59319E-02   -0.21247E-02105896   0.386E+00    0.758E-01
DAV:  18    -0.533486585885E+03    0.17406E-02   -0.13606E-02102000   0.224E+00    0.395E-01
DAV:  19    -0.533486253604E+03    0.33228E-03   -0.60334E-03 95224   0.164E+00    0.263E-01
DAV:  20    -0.533486054519E+03    0.19908E-03   -0.29220E-03106856   0.106E+00    0.173E-01
DAV:  21    -0.533486043865E+03    0.10654E-04   -0.11180E-03 94992   0.761E-01    0.116E-01
DAV:  22    -0.533486064417E+03   -0.20552E-04   -0.99939E-04 87704   0.683E-01    0.649E-02
DAV:  23    -0.533486289017E+03   -0.22460E-03   -0.44411E-04 91040   0.304E-01    0.521E-02
DAV:  24    -0.533486368439E+03   -0.79422E-04   -0.17440E-04 81808   0.269E-01    0.410E-02
DAV:  25    -0.533486358780E+03    0.96590E-05   -0.18764E-04 68792   0.260E-01    0.376E-02
DAV:  26    -0.533486427621E+03   -0.68840E-04   -0.91730E-05 58936   0.162E-01    0.204E-02
DAV:  27    -0.533486443961E+03   -0.16340E-04   -0.19610E-05 33848   0.128E-01    0.130E-02
DAV:  28    -0.533486412359E+03    0.31602E-04   -0.40751E-05 37816   0.146E-01    0.208E-02
DAV:  29    -0.533486417960E+03   -0.56008E-05   -0.15436E-05 32992   0.101E-01
   1 F= -.53348642E+03 E0= -.53343611E+03  d E =-.100616E+00  mag=     0.0206

CaSn, as DFT relaxed it:
Cmcm; a 4.766, b 11.471, c 4.378, α 90.0, β 90.0, γ 90.0
Ca 4c 0.000 0.866 0.250
Sn 4c 0.000 0.584 0.250
Ca has 13 neighbours at 3.23–4.19 Å; Sn has 9 neighbours at 2.92–3.45 Å.

The relaxation of CaSn on the coarser k-mesh, printed by the script:
step  energy/eV  volume/Å³  force/(eV/Å)  pressure/GPa  cycles
   1  -75.06479    121.699        0.0595        -0.683      10
   2  -75.06922    119.281        0.0583         0.157      13
   3  -75.07062    119.669         0.017        -0.024      12

VASP's OSZICAR for CaSn, on the final 8×8×6 k-mesh:
       N       E                     dE             d eps       ncg     rms          rms(c)
DAV:   1    -0.751265222294E+02   -0.75127E+02   -0.17223E+00 16776   0.172E+01    0.260E+00
DAV:   2    -0.750828639971E+02    0.43658E-01   -0.12053E-01 17472   0.113E+01    0.956E-01
DAV:   3    -0.750768268425E+02    0.60372E-02   -0.66072E-02 17752   0.378E+00    0.372E-01
DAV:   4    -0.750787394487E+02   -0.19126E-02   -0.96077E-03 16592   0.220E+00    0.156E-01
DAV:   5    -0.750792526039E+02   -0.51316E-03   -0.26217E-03 17416   0.571E-01    0.536E-02
DAV:   6    -0.750792820173E+02   -0.29413E-04   -0.30580E-04 16664   0.151E-01    0.387E-02
DAV:   7    -0.750792335070E+02    0.48510E-04   -0.72270E-05 14536   0.123E-01    0.173E-02
DAV:   8    -0.750792192054E+02    0.14302E-04   -0.43176E-05 16584   0.122E-01    0.804E-03
DAV:   9    -0.750792137911E+02    0.54143E-05   -0.43007E-06 11176   0.260E-02    0.365E-03
DAV:  10    -0.750792145169E+02   -0.72575E-06   -0.30989E-07  8872   0.193E-02
   1 F= -.75079215E+02 E0= -.75074950E+02  d E =-.852821E-02

Ni4Sn3, as DFT relaxed it:
Pm; a 6.975, b 5.114, c 24.126, α 90.0, β 90.2, γ 90.0
Ni 2c 0.747 0.246 0.791
Ni 2c 0.738 0.245 0.459
Ni 2c 0.738 0.245 0.125
Ni 2c 0.248 0.752 0.708
Ni 2c 0.230 0.752 0.375
Ni 2c 0.232 0.752 0.041
Ni 2c 0.265 0.746 0.874
Ni 2c 0.261 0.745 0.544
Ni 2c 0.260 0.743 0.208
Ni 2c 0.758 0.251 0.958
Ni 2c 0.762 0.253 0.625
Ni 2c 0.755 0.251 0.292
Ni 1a 0.902 0.000 0.377
Ni 1a 0.904 0.000 0.042
Ni 1b 0.594 0.500 0.876
Ni 1b 0.588 0.500 0.541
Ni 1b 0.587 0.500 0.209
Ni 1b 0.085 0.500 0.957
Ni 1b 0.090 0.500 0.626
Ni 1b 0.082 0.500 0.291
Sn 1a 0.091 0.000 0.951
Sn 1a 0.088 0.000 0.625
Sn 1a 0.090 0.000 0.286
Sn 1a 0.591 0.000 0.875
Sn 1a 0.587 0.000 0.544
Sn 1a 0.585 0.000 0.210
Sn 1b 0.908 0.500 0.714
Sn 1b 0.896 0.500 0.381
Sn 1b 0.898 0.500 0.046
Sn 1b 0.411 0.500 0.786
Sn 1b 0.397 0.500 0.453
Sn 1b 0.399 0.500 0.119
Sn 1a 0.089 0.000 0.791
Sn 1a 0.093 0.000 0.465
Sn 1a 0.094 0.000 0.130
Sn 1a 0.587 0.000 0.707
Sn 1a 0.549 0.000 0.375
Sn 1a 0.551 0.000 0.040
Sn 1b 0.945 0.500 0.863
Sn 1b 0.940 0.500 0.533
Sn 1b 0.938 0.500 0.198
Sn 1b 0.437 0.500 0.968
Sn 1b 0.444 0.500 0.635
Sn 1b 0.434 0.500 0.302
Ni has 9 to 11 neighbours at 2.46–2.93 Å; Sn has 7 to 9 neighbours at 2.46–3.25 Å.

The relaxation of Ni4Sn3 on the coarser k-mesh, printed by the script:
step   energy/eV  volume/Å³  force/(eV/Å)  pressure/GPa  cycles
   1  -992.49892    875.081        0.2205        -2.063      30
   2  -992.68446    860.105        0.0804          0.11      24
   3  -992.68463    860.344        0.1146         0.112      21
   4  -992.68748    861.155        0.0355        -0.129      23
   5  -992.68827    860.543        0.0365        -0.029      23

VASP's OSZICAR for Ni4Sn3, on the final 7×5×2 k-mesh:
       N       E                     dE             d eps       ncg     rms          rms(c)
DAV:   1     0.406880365512E+05    0.40688E+05   -0.16520E+05 57105   0.119E+04
DAV:   2     0.209241985267E+05   -0.19764E+05   -0.17542E+05 67275   0.353E+03
DAV:   3     0.721259971838E+04   -0.13712E+05   -0.12998E+05 70485   0.169E+03
DAV:   4     0.146752102077E+04   -0.57451E+04   -0.55239E+04 83235   0.159E+03
DAV:   5    -0.545409577230E+03   -0.20129E+04   -0.18929E+04 94050   0.119E+03
DAV:   6    -0.106136889412E+04   -0.51596E+03   -0.46218E+03 89115   0.711E+02    0.126E+02
DAV:   7    -0.919005723850E+03    0.14236E+03   -0.24594E+03100200   0.527E+02    0.476E+01
DAV:   8    -0.968087518459E+03   -0.49082E+02   -0.67570E+02 83265   0.357E+02    0.263E+01
DAV:   9    -0.988586628876E+03   -0.20499E+02   -0.20289E+02100710   0.210E+02    0.286E+01
DAV:  10    -0.990741533668E+03   -0.21549E+01   -0.67193E+01 91140   0.141E+02    0.213E+01
DAV:  11    -0.991184503321E+03   -0.44297E+00   -0.21265E+01 98625   0.790E+01    0.148E+01
DAV:  12    -0.992420759936E+03   -0.12363E+01   -0.82967E+00 93675   0.467E+01    0.922E+00
DAV:  13    -0.992793246945E+03   -0.37249E+00   -0.43985E+00 81210   0.491E+01    0.731E+00
DAV:  14    -0.992776745392E+03    0.16502E-01   -0.23462E+00 95175   0.293E+01    0.439E+00
DAV:  15    -0.992771847479E+03    0.48979E-02   -0.10146E+00 99705   0.176E+01    0.305E+00
DAV:  16    -0.992805274782E+03   -0.33427E-01   -0.35780E-01 97140   0.114E+01    0.226E+00
DAV:  17    -0.992804380691E+03    0.89409E-03   -0.15364E-01 90255   0.754E+00    0.108E+00
DAV:  18    -0.992803813700E+03    0.56699E-03   -0.56343E-02 89385   0.477E+00    0.936E-01
DAV:  19    -0.992799624647E+03    0.41891E-02   -0.25815E-02 86415   0.352E+00    0.543E-01
DAV:  20    -0.992797674798E+03    0.19498E-02   -0.10241E-02 98400   0.137E+00    0.315E-01
DAV:  21    -0.992797338152E+03    0.33665E-03   -0.33867E-03 83775   0.111E+00    0.223E-01
DAV:  22    -0.992797106743E+03    0.23141E-03   -0.15170E-03 96255   0.692E-01    0.120E-01
DAV:  23    -0.992797174418E+03   -0.67674E-04   -0.55252E-04 92160   0.398E-01    0.854E-02
DAV:  24    -0.992797364121E+03   -0.18970E-03   -0.22112E-04 68430   0.266E-01    0.436E-02
DAV:  25    -0.992797469610E+03   -0.10549E-03   -0.75929E-05 43440   0.173E-01    0.298E-02
DAV:  26    -0.992797584581E+03   -0.11497E-03   -0.27149E-05 32190   0.112E-01    0.182E-02
DAV:  27    -0.992797643232E+03   -0.58651E-04   -0.19044E-05 31155   0.903E-02    0.123E-02
DAV:  28    -0.992797665630E+03   -0.22398E-04   -0.16543E-05 30390   0.703E-02    0.827E-03
DAV:  29    -0.992797681150E+03   -0.15520E-04   -0.13570E-05 29940   0.557E-02
   1 F= -.99279768E+03 E0= -.99272620E+03  d E =-.142953E+00  mag=     0.0157

Ca3Ni4Sn4, as DFT relaxed it:
I-43m; a 7.689, b 7.689, c 7.689, α 90.0, β 90.0, γ 90.0
Ca 6b 0.000 0.000 0.500
Ni 8c 0.119 0.881 0.119
Sn 8c 0.698 0.302 0.302
Ca has 16 neighbours at 3.17–3.84 Å; Ni has 10 neighbours at 2.44–3.20 Å; Sn has 7 neighbours at 2.44–3.17 Å.

The relaxation of Ca3Ni4Sn4 on the coarser k-mesh, printed by the script:
step   energy/eV  volume/Å³  force/(eV/Å)  pressure/GPa  cycles
   1  -186.93064    230.324        0.1923        -0.895      23
   2  -186.93763    225.748        0.1864         0.772      26
   3  -186.95973    227.368        0.0216         0.072      17
   4  -186.95812     227.76        0.0068        -0.205      16
   5  -186.95897    227.492        0.0107        -0.804      24
   6  -186.86449    218.431        0.0309         3.572      20
   7  -186.95544    225.856        0.0057          0.57      22
   8  -186.95824    226.588        0.0031         0.249      17
   9  -186.95875    227.269        0.0007        -0.106      15

VASP's OSZICAR for Ca3Ni4Sn4, on the final 6×6×6 k-mesh:
       N       E                     dE             d eps       ncg     rms          rms(c)
DAV:   1     0.496122929016E+04    0.49612E+04   -0.49636E+04  9896   0.105E+04
DAV:   2     0.202584836986E+04   -0.29354E+04   -0.26631E+04  9448   0.294E+03
DAV:   3     0.400213692298E+03   -0.16256E+04   -0.15542E+04 10944   0.130E+03
DAV:   4    -0.757150202522E+02   -0.47593E+03   -0.44703E+03 11624   0.924E+02
DAV:   5    -0.194184244168E+03   -0.11847E+03   -0.11108E+03 10944   0.694E+02
DAV:   6    -0.237902468088E+03   -0.43718E+02   -0.41915E+02 12280   0.342E+02    0.770E+01
DAV:   7    -0.197685626251E+03    0.40217E+02   -0.31278E+02 11360   0.533E+02    0.364E+01
DAV:   8    -0.187142788090E+03    0.10543E+02   -0.59827E+01 10560   0.243E+02    0.167E+01
DAV:   9    -0.188870178602E+03   -0.17274E+01   -0.30733E+01 12216   0.130E+02    0.208E+01
DAV:  10    -0.186636325723E+03    0.22339E+01   -0.10134E+01 11840   0.928E+01    0.645E+00
DAV:  11    -0.186939395789E+03   -0.30307E+00   -0.31614E+00 12064   0.230E+01    0.255E+00
DAV:  12    -0.187040429738E+03   -0.10103E+00   -0.73425E-01 11864   0.186E+01    0.393E+00
DAV:  13    -0.186967870977E+03    0.72559E-01   -0.32162E-01 12080   0.141E+01    0.118E+00
DAV:  14    -0.186971808242E+03   -0.39373E-02   -0.89026E-02 12272   0.513E+00    0.944E-01
DAV:  15    -0.186976318039E+03   -0.45098E-02   -0.23962E-02 12048   0.396E+00    0.538E-01
DAV:  16    -0.186975258704E+03    0.10593E-02   -0.81558E-03 11600   0.264E+00    0.103E-01
DAV:  17    -0.186975311535E+03   -0.52831E-04   -0.16375E-03 12264   0.693E-01    0.100E-01
DAV:  18    -0.186975285392E+03    0.26143E-04   -0.47281E-04 11560   0.379E-01    0.653E-02
DAV:  19    -0.186975353238E+03   -0.67846E-04   -0.23761E-04 11248   0.274E-01    0.475E-02
DAV:  20    -0.186975330160E+03    0.23078E-04   -0.11024E-04  8432   0.201E-01    0.263E-02
DAV:  21    -0.186975312442E+03    0.17718E-04   -0.64639E-05  7376   0.135E-01    0.151E-02
DAV:  22    -0.186975299530E+03    0.12912E-04   -0.30247E-05  6472   0.107E-01    0.989E-03
DAV:  23    -0.186975297693E+03    0.18369E-05   -0.15869E-05  5624   0.785E-02
   1 F= -.18697530E+03 E0= -.18695948E+03  d E =-.316441E-01  mag=     1.5641
